# A search for the first reaction for S1: K4CrIr2O8

Its self-consistent runs, the preliminary ones and those for corrections included. Energies and band edges depend on the cutoff and k-points, and different programs and functionals share no zero
| Program | Functional | Cutoff (eV) | Cell | Å³/atom | k-points | Energy (eV) | Pressure (GPa) | Largest force (eV/Å) |
| --- | --- | --- | --- | --- | --- | --- | --- | --- |
| VASP | r2scan+rvv10 (spin) | 500 | K8Cr4O16 | 16.925 | 6 | −284.39742 |  | 0.3040 |
| VASP | r2scan+rvv10 | 600 | K8Cr4O16 | 15.991 | 5 | −284.65547 | 0.025 | 0.0145 |
| VASP | r2scan+rvv10 | 600 | K8Cr4O16 | 15.991 | 16 | −284.65645 | −0.056 | 0.0129 |
| VASP | r2scan+rvv10 (spin) | 500 | K3Ir1O4 | 17.762 | 9 | −111.51747 |  | 0.1049 |
| VASP | r2scan+rvv10 (spin) | 600 | K3Ir1O4 | 17.081 | 9 | −111.55296 | −0.027 | 0.0016 |
| VASP | r2scan+rvv10 (spin) | 600 | K3Ir1O4 | 17.081 | 30 | −111.55493 | −0.023 | 0.0044 |
| VASP | r2scan+rvv10 | 500 | K3Ir1O4 | 17.081 | 13 | −110.87739 |  | 0.0024 |
| VASP | r2scan+rvv10 (spin) | 500 | K3Ir1O4 | 17.081 | 13 | −111.54655 |  | 0.0046 |
| VASP | r2scan+rvv10 (spin) | 500 | K6Ir2O8 | 17.081 | 10 | −223.08209 |  | 0.0076 |
| VASP | r2scan+rvv10 (spin) | 500 | K6Ir2O8 | 17.081 | 12 | −223.08597 |  | 0.0057 |
| VASP | r2scan+rvv10 (spin) | 600 | K3Ir1O4 | 17.081 | 27 | −111.55494 | −0.024 | 0.0047 |
| VASP | r2scan+rvv10 (spin) | 500 | K12Ir12O36 | 14.113 | 4 | −1012.69524 |  | 0.1643 |
| VASP | r2scan+rvv10 | 600 | K12Ir12O36 | 13.895 | 4 | −1012.74924 | 0.063 | 0.0134 |
| VASP | r2scan+rvv10 (spin) | 500 | K12Ir12O36 | 13.895 | 4 | −1012.67920 |  | 0.0216 |
| VASP | r2scan+rvv10 | 500 | K12Ir12O36 | 13.895 | 4 | −1012.67104 |  | 0.0244 |
| VASP | r2scan+rvv10 (spin) | 500 | K12Ir12O36 | 13.895 | 4 | −1012.76853 |  | 0.0972 |
| VASP | r2scan+rvv10 (spin) | 500 | K12Ir12O36 | 13.895 | 6 | −1012.66941 |  | 0.0261 |
| VASP | r2scan+rvv10 (spin) | 600 | K12Ir12O36 | 13.895 | 8 | −1012.74158 | 0.069 | 0.0204 |
| VASP | r2scan+rvv10 (spin) | 600 | K12Ir12O36 | 13.895 | 8 | −1012.83064 | 0.308 | 0.1227 |
| VASP | r2scan+rvv10 | 600 | C1O2 | 650.000 | 1 | −25.19197 | −0.000 | 0.0070 |
| VASP | r2scan+rvv10 | 600 | C1O2 | 650.000 | 1 | −25.19197 | −0.000 | 0.0072 |
| VASP | r2scan+rvv10 (spin) | 500 | C4O8 | 17.268 | 4 | −101.83379 |  | 0.3835 |
| VASP | r2scan+rvv10 | 600 | C4O8 | 13.412 | 4 | −102.13508 | −0.073 | 0.0234 |
| VASP | r2scan+rvv10 | 600 | C4O8 | 13.446 | 4 | −102.13466 | −0.009 | 0.0006 |
| VASP | r2scan+rvv10 | 600 | C4O8 | 13.446 | 15 | −102.13500 | −0.185 | 0.0004 |
| VASP | r2scan+rvv10 (spin) | 500 | C4O8 | 14.733 | 6 | −102.00402 |  | 0.3249 |
| VASP | r2scan+rvv10 | 600 | C4O8 | 13.441 | 4 | −102.13432 | −0.038 | 0.0099 |
| VASP | r2scan+rvv10 | 600 | C4O8 | 13.441 | 15 | −102.13514 | −0.208 | 0.0097 |
| VASP | r2scan+rvv10 (spin) | 500 | C2O4 | 14.759 | 18 | −50.96311 |  | 0.3321 |
| VASP | r2scan+rvv10 | 600 | C2O4 | 13.429 | 15 | −51.01568 | −0.078 | 0.0307 |
| VASP | r2scan+rvv10 | 600 | C2O4 | 13.429 | 60 | −51.01582 | −0.232 | 0.0301 |
| VASP | r2scan+rvv10 (spin) | 500 | Ir2O4 | 10.664 | 15 | −134.28902 |  | 0.1176 |
| VASP | r2scan+rvv10 | 600 | Ir2O4 | 10.547 | 24 | −134.25756 | −0.001 | 0.0048 |
| VASP | r2scan+rvv10 (spin) | 500 | Ir2O4 | 10.547 | 30 | −134.26945 |  | 0.0255 |
| VASP | r2scan+rvv10 | 500 | Ir2O4 | 10.547 | 30 | −134.26822 |  | 0.0537 |
| VASP | r2scan+rvv10 (spin) | 500 | Ir2O4 | 10.547 | 30 | −134.26822 |  | 0.0532 |
| VASP | r2scan+rvv10 (spin) | 500 | Ir4O8 | 10.547 | 33 | −268.55210 |  | 0.0338 |
| VASP | r2scan+rvv10 | 500 | Ir2O4 | 10.547 | 33 | −134.27674 |  | 0.0377 |
| VASP | r2scan+rvv10 (spin) | 600 | Ir2O4 | 10.547 | 84 | −134.27551 | −0.058 | 0.0197 |
| VASP | r2scan+rvv10 (spin) | 600 | Ir2O4 | 10.547 | 84 | −134.27551 | −0.063 | 0.0197 |
| VASP | r2scan+rvv10 (spin) | 500 | K8C4O12 | 15.698 | 9 | −220.69154 |  | 0.1273 |
| VASP | r2scan+rvv10 | 600 | K8C4O12 | 14.990 | 6 | −220.81856 | 0.060 | 0.0178 |
| VASP | r2scan+rvv10 | 600 | K8C4O12 | 14.990 | 24 | −220.81917 | −0.035 | 0.0176 |
| VASP | r2scan+rvv10 (spin) | 500 | K8Ir12O28 | 12.794 | 6 | −915.02301 |  | 0.5199 |
| VASP | r2scan+rvv10 (spin) | 600 | K8Ir12O28 | 12.692 | 9 | −915.14357 | 0.025 | 0.0119 |
| VASP | r2scan+rvv10 | 500 | K8Ir12O28 | 12.692 | 12 | −914.27626 |  | 0.6320 |
| VASP | r2scan+rvv10 (spin) | 500 | K8Ir12O28 | 12.692 | 12 | −915.11207 |  | 0.0420 |
| VASP | r2scan+rvv10 (spin) | 500 | K8Ir12O28 | 12.692 | 12 | −915.04324 |  | 0.1014 |
| VASP | r2scan+rvv10 (spin) | 500 | K8Ir12O28 | 12.692 | 12 | −914.95336 |  | 0.3304 |
| VASP | r2scan+rvv10 (spin) | 500 | K8Ir12O28 | 12.692 | 12 | −915.11206 |  | 0.0428 |
| VASP | r2scan+rvv10 (spin) | 500 | K8Ir12O28 | 12.692 | 12 | −914.91137 |  | 0.3328 |
| VASP | r2scan+rvv10 (spin) | 500 | K8Ir12O28 | 12.692 | 12 | −915.09984 |  | 0.0297 |
| VASP | r2scan+rvv10 (spin) | 500 | K8Ir12O28 | 12.692 | 12 | −914.96131 |  | 0.3433 |
| VASP | r2scan+rvv10 (spin) | 600 | K8Ir12O28 | 12.692 | 24 | −915.13718 | 0.000 | 0.0280 |
